# Excerpts of the magnetic runs: Mn5Co3F26 (part 1 of 2)

The nominal charges in Mn5Co3F26 are Mn +4, Co +2 and F -1.

Starting structure, polymorph F1 (a further ordering), as r²SCAN+rVV10 relaxed it
atoms  volume (Å³ an atom)
34     11.720

Our DFT code, linear response in r²SCAN+U, polymorph F1, in a first state, with U in = Co 4.0 eV, Mn 4.0 eV, cell repeated 2×1×1
Crystal: 68 atoms, lattice volume = 796.937 Å³
Mn (atom 26 and its equivalents): n₀ = 4.6830, χ₀ = -0.2836 eV⁻¹, χ = -0.1079 eV⁻¹, U = 5.725 eV
Mn (atom 27 and its equivalents): n₀ = 4.6879, χ₀ = -0.2762 eV⁻¹, χ = -0.1089 eV⁻¹, U = 5.565 eV
Mn (atom 28 and its equivalents): n₀ = 4.7860, χ₀ = -0.1520 eV⁻¹, χ = -0.0853 eV⁻¹, U = 5.126 eV
Mn (atom 29 and its equivalents): n₀ = 4.7906, χ₀ = -0.1557 eV⁻¹, χ = -0.0861 eV⁻¹, U = 5.178 eV
Mn (atom 30 and its equivalents): n₀ = 4.6896, χ₀ = -0.2763 eV⁻¹, χ = -0.1087 eV⁻¹, U = 5.581 eV
Co (atom 31 and its equivalents): n₀ = 6.6930, χ₀ = -0.1966 eV⁻¹, χ = -0.0930 eV⁻¹, U = 5.670 eV
Co (atom 32 and its equivalents): n₀ = 6.6945, χ₀ = -0.1980 eV⁻¹, χ = -0.0932 eV⁻¹, U = 5.684 eV
Co (atom 33 and its equivalents): n₀ = 7.1173, χ₀ = -0.0575 eV⁻¹, χ = -0.0420 eV⁻¹, U = 6.322 eV

Our DFT code, linear response in r²SCAN+U, polymorph F1, in the lowest state of the search below, with U in = Co 5.89 eV, Mn 5.44 eV, cell repeated 2×1×1
Crystal: 68 atoms, lattice volume = 796.937 Å³
Mn (atom 26 and its equivalents): n₀ = 4.6508, χ₀ = -0.2647 eV⁻¹, χ = -0.1048 eV⁻¹, U = 5.752 eV
Mn (atom 27 and its equivalents): n₀ = 4.6548, χ₀ = -0.2612 eV⁻¹, χ = -0.1058 eV⁻¹, U = 5.625 eV
Mn (atom 28 and its equivalents): n₀ = 4.7546, χ₀ = -0.1385 eV⁻¹, χ = -0.0814 eV⁻¹, U = 5.044 eV
Mn (atom 29 and its equivalents): n₀ = 4.7586, χ₀ = -0.1415 eV⁻¹, χ = -0.0822 eV⁻¹, U = 5.082 eV
Mn (atom 30 and its equivalents): n₀ = 4.6570, χ₀ = -0.2614 eV⁻¹, χ = -0.1056 eV⁻¹, U = 5.643 eV
Co (atom 31 and its equivalents): n₀ = 6.6412, χ₀ = -0.1730 eV⁻¹, χ = -0.0880 eV⁻¹, U = 5.583 eV
Co (atom 32 and its equivalents): n₀ = 6.6428, χ₀ = -0.1744 eV⁻¹, χ = -0.0882 eV⁻¹, U = 5.606 eV
Co (atom 33 and its equivalents): n₀ = 7.1076, χ₀ = -0.0422 eV⁻¹, χ = -0.0336 eV⁻¹, U = 5.964 eV

U by element, polymorph F1. The U used comes from the state before the last search, as the mean over that element's sites, and the last column is how far it moves when recalculated in that search's lowest state
element  U used (eV)  from             change (eV)
Co       5.89         linear response  -0.17
Mn       5.44         linear response  -0.01

Occupation-matrix control in r²SCAN+U, polymorph F1, Mn with 3 electrons on three of the cell's five Mn ions, over which the whole cell's energy is shared, while the others start as they last ended: 12 of 12 starts converged, and the lowest 10 end within 1 meV an ion of each other
above lowest (eV an ion)  gap (eV)  moments (μB)
0.0000                    1.92      F |m| 0.00 to 0.31 Mn |m| 2.59 to 3.37 Co |m| 2.60 to 3.02

Occupation-matrix control in r²SCAN+U, polymorph F1, Mn with 4 electrons on two of the cell's five Mn ions, over which the whole cell's energy is shared, while the others start as they last ended: 9 of 9 starts converged (the shell has 5 high-spin fillings), and the lowest 9 are listed
start                     above lowest (eV an ion)  gap (eV)  moments (μB)
↑ xz yz x2-y2 xy, ↓ none  0.0000                    1.92      F |m| 0.00 to 0.31 Mn |m| 2.60 to 3.37 Co |m| 2.60 to 3.02
↑ z2 xz yz xy, ↓ none     0.0000                    1.92      F |m| 0.00 to 0.31 Mn |m| 2.59 to 3.37 Co |m| 2.60 to 3.02
↑ z2 xz x2-y2 xy, ↓ none  0.0000                    1.92      F |m| 0.00 to 0.31 Mn |m| 2.60 to 3.37 Co |m| 2.60 to 3.02
↑ z2 yz x2-y2 xy, ↓ none  0.0001                    1.92      F |m| 0.00 to 0.31 Mn |m| 2.59 to 3.37 Co |m| 2.60 to 3.02
↑ z2 xz yz x2-y2, ↓ none  1.0486                    0.51      F |m| 0.00 to 0.31 Mn |m| 2.60 to 3.35 Co |m| 2.60 to 3.02
↑ xz yz xy, ↓ xz          1.2295                    2.17      F |m| 0.00 to 0.31 Mn |m| 1.65 to 2.77 Co |m| 2.60 to 3.02
↑ xz yz xy, ↓ xy          1.2295                    2.17      F |m| 0.00 to 0.31 Mn |m| 1.65 to 2.77 Co |m| 2.60 to 3.02
↑ xz xy, ↓ xz xy          1.6866                    2.22      F |m| 0.00 to 0.31 Mn |m| 0.00 to 2.77 Co |m| 2.60 to 3.02
↑ xz yz, ↓ xz yz          1.6866                    2.22      F |m| 0.00 to 0.31 Mn |m| 0.00 to 2.77 Co |m| 2.60 to 3.02

Occupation-matrix control in r²SCAN+U, polymorph F1, Co with 7 electrons: 12 of 12 starts converged (the shell has 10 high-spin fillings), and the lowest 10 are listed
start                            above lowest (eV an ion)  gap (eV)  moments (μB)
↑ z2 xz yz x2-y2 xy, ↓ yz x2-y2  0.0000                    1.92      F |m| 0.00 to 0.31 Mn |m| 2.59 to 3.37 Co |m| 2.60 to 3.02
↑ z2 xz yz x2-y2 xy, ↓ xz x2-y2  0.0000                    1.92      F |m| 0.00 to 0.31 Mn |m| 2.59 to 3.37 Co |m| 2.60 to 3.02
↑ z2 xz yz x2-y2 xy, ↓ z2 x2-y2  0.0000                    1.92      F |m| 0.00 to 0.31 Mn |m| 2.59 to 3.37 Co |m| 2.60 to 3.02
↑ z2 xz yz x2-y2 xy, ↓ x2-y2 xy  0.0058                    1.92      F |m| 0.00 to 0.31 Mn |m| 2.60 to 3.37 Co |m| 2.60 to 3.02
↑ z2 xz yz x2-y2 xy, ↓ yz xy     0.0531                    1.96      F |m| 0.00 to 0.31 Mn |m| 2.60 to 3.37 Co |m| 2.60 to 3.02
↑ z2 xz yz x2-y2 xy, ↓ xz xy     0.0534                    1.97      F |m| 0.00 to 0.31 Mn |m| 2.60 to 3.37 Co |m| 2.60 to 3.02
↑ z2 xz yz x2-y2 xy, ↓ z2 xy     0.2713                    0.91      F |m| 0.00 to 0.31 Mn |m| 2.59 to 3.37 Co |m| 2.59 to 3.02
↑ z2 xz yz x2-y2 xy, ↓ z2 xz     0.6480                    1.18      F |m| 0.00 to 0.24 Mn |m| 2.60 to 3.37 Co |m| 2.59 to 3.04
↑ z2 xz yz x2-y2 xy, ↓ z2 yz     0.6491                    1.15      F |m| 0.00 to 0.24 Mn |m| 2.60 to 3.37 Co |m| 2.59 to 3.04
↑ z2 xz yz x2-y2 xy, ↓ xz yz     0.7423                    0.90      F |m| 0.00 to 0.31 Mn |m| 2.60 to 3.37 Co |m| 2.02 to 2.60

U-ramping in r²SCAN+U, polymorph F1
share of U  E (eV)        gap (eV)
0           -55978.72415  0.146
0.1         -55976.70453  0.281
0.2         -55974.73007  0.576
0.4         -55970.89372  1.118
0.6         -55967.19327  1.536
0.8         -55963.62031  1.775
1           -55960.17148  1.923

The routes to the ground state at that U, polymorph F1. Each is named for its start, which the run is free to leave. The fillings tried have the nominal charge's count of electrons, or one within an electron of it. Where none of them beat the state that the search began with, an element's lowest filling is that state's
route                          E (eV)        gap (eV)  moments (μB)
lowest of all                  -55960.1716   1.919     F |m| 0.00 to 0.31 Mn +2.79,+2.59,+3.37,+3.34,+2.60 Co +3.02,+3.02,+2.60
each element's lowest filling  -55960.17159  1.92      F |m| 0.00 to 0.31 Mn +2.79,+2.59,+3.37,+3.34,+2.60 Co +3.02,+3.02,+2.60
Our code's search              -55960.14567  1.914     F |m| 0.00 to 0.31 Mn +2.79,+2.60,+3.37,+3.34,+2.60 Co +3.02,+3.02,+2.60
U-ramping                      -55960.17148  1.923     F |m| 0.00 to 0.31 Mn +2.78,+2.59,+3.37,+3.34,+2.60 Co +3.02,+3.02,+2.60

Unlike fillings after relaxation of the cell and atoms in r²SCAN+U+D4, polymorph F1. The spin orders are calculated on filling 1
state      atoms  volume (Å³ an atom)  space group  E (eV)        gap (eV)  moments (μB)
filling 1  34     12.08                P1           -55962.12274  2.141     F |m| 0.00 to 0.31 Mn +2.76,+2.63,+3.39,+3.35,+2.64 Co +3.02,+3.02,+2.64
filling 2  34     12.081               P1           -55962.11082  2.143     F |m| 0.00 to 0.31 Mn +2.76,+2.64,+3.39,+3.35,+2.64 Co +3.02,+3.02,+2.64
filling 3  34     11.908               P1           -55959.69927  1.114     F |m| 0.00 to 0.30 Mn +2.78,+2.64,+3.40,+3.35,+2.64 Co +2.06,+2.07,+0.86

The same in HSE06+D4, polymorph F1
state      E (eV)        gap (eV)  moments (μB)
filling 1  -55885.55604  2.239     F |m| 0.03 to 0.36 Mn +2.60,+2.48,+3.31,+3.28,+2.48 Co +3.00,+3.00,+2.63
filling 3  -55882.68845  1.677     F |m| 0.00 to 0.15 Mn +2.61,+2.47,+3.32,+3.27,+2.47 Co +1.83,+1.84,+0.86

The primitive cell to which the supercells and wavevectors below refer, and its spins, polymorph F1
a =   5.0095  -0.0010   0.0011  (Å; length 5.010)
b =  -0.0326   5.2649  -0.0146  (Å; length 5.265)
c =  -2.4059  -0.1364  15.5724  (Å; length 15.758)
element  fractional position   moment (μB)
Mn       0.4087 0.7001 0.7476  +2.76
Mn       0.8091 0.1404 0.5194  +2.63
Mn       0.0396 0.1883 0.9869  +3.39
Mn       0.5377 0.6873 0.9845  +3.35
Mn       0.6532 0.6243 0.2170  +2.64
Co       0.1649 0.1236 0.2225  +3.02
Co       0.2956 0.6384 0.5125  +3.02
Co       0.9131 0.2003 0.7512  +2.64

Collinear spin orders in r²SCAN+U, polymorph F1: the lowest 14 of 33, each against parallel spins in its own supercell (rows of the matrix on the primitive cell)
supercell    spins             above parallel (meV a primitive cell)  gap (eV)
100/010/002  dddduudduuuudduu  -1.293                                 2.15
100/010/001  uudddduu          32.341                                 2.32
100/010/001  uudduuuu          46.119                                 2.35
100/010/001  uddddddu          48.635                                 2.26
100/010/001  uduudduu          58.669                                 2.18
100/010/001  uuuudddu          62.352                                 2.14
100/010/001  uududduu          70.916                                 2.32
101/010/002  ddududddudduduuu  77.737                                 2.31
100/010/001  udduuudu          79.526                                 2.26
100/010/001  uddduudd          86.008                                 2.26
100/010/001  ududdddu          92.549                                 2.30
100/010/001  ududuudu          97.271                                 2.34
100/010/001  uuuuudud          99.395                                 2.14
101/010/002  dudduduuuduudduu  101.621                                2.25

The order that is called the lowest from here on, polymorph F1
dddduudduuuudduu in 100/010/002

Heisenberg fit, E = −Σ J s·s′ over pairs of unit spins within 7.0 Å, polymorph F1: 33 orders, rms energy 130.262 meV, rms miss of an order that is left out 9.318 meV
pair   distance (Å)  pairs a cell  J (meV)         error (meV)
Co–Co  5.01–5.08     5             0.349           0.534
Co–Co  5.21–5.35     7             -0.233          0.454
Co–Mn  3.58–3.69     16            5.088           0.150
Co–Mn  4.98–5.16     5             0.231           0.387
Co–Mn  5.24–5.43     7             -0.144          0.327
Co–Mn  6.11–6.27     11            -0.512          0.175
Co–Mn  6.33–6.51     2             not determined
Co–Mn  6.61–6.74     3             not determined
Mn–Mn  3.62–3.69     6             6.606           0.357
Mn–Mn  4.92–5.01     9             0.434           0.359
Mn–Mn  5.12–5.31     12            0.067           0.297
Mn–Mn  5.33–5.41     3             -0.034          0.445
Mn–Mn  6.09–6.28     5             not determined
Mn–Mn  6.34–6.52     2             not determined
Mn–Mn  6.70–6.70     1             not determined

Our DFT code, HSE06, polymorph F1, the lowest order, run in supercell 100/010/002
Crystal: 68 atoms, lattice volume = 821.443 Å³
Magnetization: 0.0000 μB (308.0000 up, 308.0000 down)
Absolute magnetization: 57.9636 μB (∫|ρ↑−ρ↓|, with the PAW one-centre terms)
E sigma→0 (E₀):  -111763.881471 eV

Our DFT code, HSE06, polymorph F1, a rival (uuuuuuuu in 100/010/001), run in supercell 100/010/002
Crystal: 68 atoms, lattice volume = 821.443 Å³
Magnetization: 56.0000 μB (336.0000 up, 280.0000 down)
Absolute magnetization: 57.9761 μB (∫|ρ↑−ρ↓|, with the PAW one-centre terms)
E sigma→0 (E₀):  -111763.879867 eV

That rival above the lowest order, polymorph F1. It is the closest among the orders that fit one supercell with the lowest, kept their moments before the hybrid and differ from it in the fitted pairs' alignments. The hybrid's difference is rounded to a hundredth of a meV
functional  meV a primitive cell
r²SCAN+U    1.293
HSE06       0.800

Classical Monte Carlo on the fitted couplings, without anisotropy, polymorph F1. Those that aren't determined keep the damped fit's own values. The order parameter m is the root of the spins' share in their strongest wavevector, and the other columns are the largest cell's. χ is from the net moment's mean square with nothing subtracted, so in a cell with a net moment it grows with the cell
T (K)  m, 576 spins  m, 1024 spins  m, 3840 spins  C (k_B a spin)  χ (μB/T a spin)  net moment / saturation  wavevector
24     0.888         0.887          0.881          1.03            0.579            0.039                    0 0 0.5
31.9   0.851         0.846          0.839          1.13            0.553            0.045                    0 0 0.5
42.3   0.793         0.784          0.770          1.02            0.712            0.057                    0 0 0.5
52.3   0.722         0.716          0.699          1.32            0.487            0.054                    0 0 0.5
69.4   0.556         0.561          0.504          1.88            0.898            0.086                    0 0 0.5
85.8   0.366         0.297          0.217          1.52            0.819            0.091                    0 0 0.25
114    0.226         0.184          0.106          0.46            0.105            0.037                    0 0 0.25
150    0.212         0.165          0.091          0.23            0.0405           0.026                    0 0 0.25
187    0.206         0.159          0.087          0.12            0.0245           0.023                    0.083 0 0

Peaks in that Monte Carlo, polymorph F1
spins  peak of m's variance (K)  maximum of smoothed C (K)  its height (k_B a spin)
576    80.25                     77                         1.74
1024   79.92                     69.4                       1.88
3840   78.57                     77                         1.81
peak of m's variance for 8 sets of couplings drawn from the fit's errors, each cooled through half as many temperatures, 576 spins (K): 78.78, 75.73, 79.95, 81.2, 26.68, 84.22, 85.22, 93.04
their standard deviation (K): 20.44
m at the lowest temperature (2 K), from the smallest cell to the largest: 0.991, 0.991, 0.991
the largest cell's strongest wavevector at the 51 temperatures below the peak: 0 0 0.5 at 51
its highest m there: 0.991

The lowest order after its own relaxation in r²SCAN+U+D4, polymorph F1. A supercell has its own k-mesh, so this energy doesn't compare with the primitive cell's
state         atoms  volume (Å³ an atom)  space group  E (eV)         gap (eV)  moments (μB)
lowest order  68     12.08                P1           -111924.24719  2.142     F |m| 0.00 to 0.31 Mn |m| 2.63 to 3.39 Co +3.02,-3.02,-2.64,-3.02,+3.02,+2.64


Our DFT code, the lowest of the runs with spin–orbit coupling, polymorph F1. Fully relativistic potentials give this energy a zero of its own.
  R²SCAN+U gives a shell that isn't half full too little orbital moment, in an f shell by several times, so its orbital and total
  moments here are unreliable
Magnetization: |M| = 0.0000 μB,  M = (-0.0000, +0.0000, +0.0000) μB
E sigma→0 (E₀):  -111898.990425 eV
--- Hubbard shell moments (per corrected site; Tr N in electrons; μ in μ_B) ---
  shell 0 (Mn): Tr N=4.6454  μ_S=(+1.2860, -0.0219, +2.8647)  μ_L=(-0.0077, +0.0003, -0.0155)  μ=(+1.2783, -0.0216, +2.8493)
  shell 1 (Mn): Tr N=4.6498  μ_S=(+1.2607, -0.0214, +2.8081)  μ_L=(-0.0049, -0.0001, -0.0193)  μ=(+1.2558, -0.0215, +2.7888)
  shell 2 (Mn): Tr N=4.7483  μ_S=(+1.6069, -0.0277, +3.5790)  μ_L=(-0.0130, +0.0045, -0.0071)  μ=(+1.5940, -0.0233, +3.5719)
  shell 3 (Mn): Tr N=4.7536  μ_S=(+1.6032, -0.0271, +3.5725)  μ_L=(-0.0101, +0.0014, -0.0225)  μ=(+1.5931, -0.0257, +3.5500)
  shell 4 (Mn): Tr N=4.6523  μ_S=(-1.2646, +0.0218, -2.8163)  μ_L=(+0.0050, -0.0004, +0.0189)  μ=(-1.2596, +0.0215, -2.7974)
  (the other shells' lines are left out)



Our DFT code, high-frequency dielectric tensor by linear response in HSE06, polymorph F1, and the hybrid's share of exact exchange
  2.800    0.002    0.022
  0.002    2.891    0.010
  0.022    0.010    2.863
3 / trace = 3 / 8.554 = 0.351
Our DFT code warned that the k-mesh looks too coarse for this response.

On the structure relaxed in r2SCAN+EpsX+D4, polymorph F1 (68 atoms, P1, 11.798 Å³ an atom). The gaps are between the points of a coarse k-mesh, and so are upper limits
method and order                E (eV)         gap (eV)  net moment (μB)  moments (μB)
r2SCAN+EpsX+D4, lowest order    -111897.2531   4.903     0.0              F |m| 0.03 to 0.31 Mn |m| 2.46 to 3.30 Co +3.10,-3.10,-2.66,-3.10,+3.10,+2.66
r2SCAN+EpsX+D4, parallel spins  -111897.2525   4.901     56.0             F |m| 0.03 to 0.31 Mn |m| 2.46 to 3.30 Co +3.10,+3.10,+2.66,+3.10,+3.10,+2.66
HSE06+D4, lowest order          -111768.57851  1.361     2.0              F |m| 0.02 to 0.35 Mn |m| 2.39 to 3.25 Co +1.72,-1.72,-2.61,-1.72,+2.98,+2.61
runs in which an ion fell to a lower spin than it had in that relaxation, so that their energies don't compare spin orders: the third row

The lowest order's own cell after that relaxation, and its moments over 0.3 μB, polymorph F1
a =   4.9999  -0.0003   0.0034  (Å; length 5.000)
b =  -0.0318   5.2050  -0.0102  (Å; length 5.205)
c =   0.2116  -0.2458  30.8285  (Å; length 30.830)
element  fractional position   moment (μB)
F        0.9358 0.6183 0.2037  -0.31
F        0.1586 0.1151 0.1638  +0.31
Mn       0.0350 0.6940 0.3736  -2.57
Mn       0.5491 0.1423 0.2592  -2.46
Mn       0.5462 0.1844 0.4936  -3.31
Mn       0.0455 0.6835 0.4923  -3.28
Mn       0.5447 0.6301 0.1092  +2.46
Co       0.0536 0.1298 0.1121  +3.10
Co       0.0392 0.6403 0.2554  -3.10
Co       0.5377 0.1943 0.3756  -2.66
F        0.4358 0.6183 0.7037  +0.31
F        0.6586 0.1151 0.6638  -0.31
Mn       0.5350 0.6940 0.8736  +2.57
Mn       0.0491 0.1423 0.7592  +2.46
Mn       0.0462 0.1844 0.9936  +3.31
Mn       0.5455 0.6835 0.9923  +3.28
Mn       0.0447 0.6301 0.6092  -2.46
Co       0.5536 0.1298 0.6121  -3.10
Co       0.5392 0.6403 0.7554  +3.10
Co       0.0377 0.1943 0.8756  +2.66

Starting structure, polymorph F3 (state F3-1), as r²SCAN+rVV10 relaxed it
atoms  volume (Å³ an atom)
34     12.427

Our DFT code, linear response in r²SCAN+U, polymorph F3, in a first state, with U in = Co 4.0 eV, Mn 4.0 eV, cell repeated 2×1×1
Crystal: 68 atoms, lattice volume = 845.027 Å³
Mn (atom 26 and its equivalents): n₀ = 4.7666, χ₀ = -0.2232 eV⁻¹, χ = -0.0936 eV⁻¹, U = 6.047 eV
Mn (atom 27 and its equivalents): n₀ = 4.6956, χ₀ = -0.2802 eV⁻¹, χ = -0.1095 eV⁻¹, U = 5.567 eV
Mn (atom 28 and its equivalents): n₀ = 4.7637, χ₀ = -0.2341 eV⁻¹, χ = -0.0937 eV⁻¹, U = 6.180 eV
Mn (atom 29 and its equivalents): n₀ = 4.6990, χ₀ = -0.2903 eV⁻¹, χ = -0.1096 eV⁻¹, U = 5.669 eV
Mn (atom 30 and its equivalents): n₀ = 4.8213, χ₀ = -0.1691 eV⁻¹, χ = -0.0872 eV⁻¹, U = 5.536 eV
Co (atom 31 and its equivalents): n₀ = 6.7025, χ₀ = -0.2055 eV⁻¹, χ = -0.0931 eV⁻¹, U = 5.873 eV
Co (atom 32 and its equivalents): n₀ = 6.7287, χ₀ = -0.8365 eV⁻¹, χ = -0.1256 eV⁻¹, U = 6.660 eV
Co (atom 33 and its equivalents): n₀ = 6.6738, χ₀ = -0.4536 eV⁻¹, χ = -0.1231 eV⁻¹, U = 5.883 eV

Our DFT code, linear response in r²SCAN+U, polymorph F3, in the lowest state of an earlier search, with U in = Co 6.14 eV, Mn 5.8 eV, cell repeated 2×1×1
Crystal: 68 atoms, lattice volume = 845.027 Å³
Mn (atom 26 and its equivalents): n₀ = 4.7308, χ₀ = -0.1585 eV⁻¹, χ = -0.0857 eV⁻¹, U = 5.334 eV
Mn (atom 27 and its equivalents): n₀ = 4.6549, χ₀ = -0.2604 eV⁻¹, χ = -0.1051 eV⁻¹, U = 5.678 eV
Mn (atom 28 and its equivalents): n₀ = 4.7291, χ₀ = -0.1595 eV⁻¹, χ = -0.0858 eV⁻¹, U = 5.362 eV
Mn (atom 29 and its equivalents): n₀ = 4.6615, χ₀ = -0.2668 eV⁻¹, χ = -0.1051 eV⁻¹, U = 5.763 eV
Mn (atom 30 and its equivalents): n₀ = 4.7912, χ₀ = -0.1494 eV⁻¹, χ = -0.0820 eV⁻¹, U = 5.499 eV
Co (atom 31 and its equivalents): n₀ = 6.6405, χ₀ = -0.1757 eV⁻¹, χ = -0.0899 eV⁻¹, U = 5.434 eV
Co (atom 32 and its equivalents): n₀ = 6.6053, χ₀ = -0.1944 eV⁻¹, χ = -0.0954 eV⁻¹, U = 5.303 eV
Co (atom 33 and its equivalents): n₀ = 6.6258, χ₀ = -0.2351 eV⁻¹, χ = -0.0988 eV⁻¹, U = 5.806 eV

Our DFT code, linear response in r²SCAN+U, polymorph F3, in the lowest state of the search below, with U in = Co 5.51 eV, Mn 5.53 eV, cell repeated 2×1×1
Crystal: 68 atoms, lattice volume = 845.027 Å³
Mn (atom 26 and its equivalents): n₀ = 4.7366, χ₀ = -0.1776 eV⁻¹, χ = -0.0864 eV⁻¹, U = 5.770 eV
Mn (atom 27 and its equivalents): n₀ = 4.6609, χ₀ = -0.2615 eV⁻¹, χ = -0.1052 eV⁻¹, U = 5.684 eV
Mn (atom 28 and its equivalents): n₀ = 4.7338, χ₀ = -0.1815 eV⁻¹, χ = -0.0865 eV⁻¹, U = 5.893 eV
Mn (atom 29 and its equivalents): n₀ = 4.6661, χ₀ = -0.2679 eV⁻¹, χ = -0.1049 eV⁻¹, U = 5.792 eV
Mn (atom 30 and its equivalents): n₀ = 4.7953, χ₀ = -0.1507 eV⁻¹, χ = -0.0820 eV⁻¹, U = 5.559 eV
Co (atom 31 and its equivalents): n₀ = 6.6585, χ₀ = -0.1810 eV⁻¹, χ = -0.0894 eV⁻¹, U = 5.657 eV
Co (atom 32 and its equivalents): n₀ = 6.5897, χ₀ = -0.1822 eV⁻¹, χ = -0.0947 eV⁻¹, U = 5.064 eV
Co (atom 33 and its equivalents): n₀ = 6.6929, χ₀ = -0.6447 eV⁻¹, χ = -0.1153 eV⁻¹, U = 6.898 eV



Occupation-matrix control in r²SCAN+U, polymorph F3, Mn with 4 electrons on three of the cell's five Mn ions, over which the whole cell's energy is shared, while the others start as they last ended: 9 of 9 starts converged (the shell has 5 high-spin fillings), and the lowest 9 are listed
start                     above lowest (eV an ion)  gap (eV)  moments (μB)
↑ z2 yz x2-y2 xy, ↓ none  0.0000                    0.00      F |m| 0.01 to 0.32 Mn |m| 2.59 to 3.26 Co |m| 3.00 to 3.20
↑ z2 xz x2-y2 xy, ↓ none  0.0000                    0.00      F |m| 0.01 to 0.32 Mn |m| 2.59 to 3.26 Co |m| 3.00 to 3.20
↑ z2 xz yz x2-y2, ↓ none  0.0041                    0.00      F |m| 0.02 to 0.32 Mn |m| 2.59 to 3.27 Co |m| 3.00 to 3.17
↑ z2 xz yz xy, ↓ none     0.0042                    0.00      F |m| 0.02 to 0.32 Mn |m| 2.59 to 3.27 Co |m| 3.00 to 3.17
↑ xz yz x2-y2 xy, ↓ none  0.0043                    0.00      F |m| 0.02 to 0.32 Mn |m| 2.59 to 3.27 Co |m| 3.00 to 3.17
↑ xz yz xy, ↓ yz          1.1106                    0.21      F |m| 0.00 to 0.30 Mn |m| 1.53 to 2.62 Co |m| 3.01 to 3.22
↑ xz yz xy, ↓ xy          1.1119                    0.10      F |m| 0.00 to 0.31 Mn |m| 1.53 to 2.62 Co |m| 3.01 to 3.19
↑ yz xy, ↓ yz xy          1.6040                    0.77      F |m| 0.00 to 0.30 Mn |m| 0.01 to 2.64 Co |m| 3.01 to 3.22
↑ xz xy, ↓ xz xy          1.6040                    0.77      F |m| 0.00 to 0.30 Mn |m| 0.01 to 2.64 Co |m| 3.01 to 3.22

Occupation-matrix control in r²SCAN+U, polymorph F3, Mn with 3 electrons on two of the cell's five Mn ions, over which the whole cell's energy is shared, while the others start as they last ended: 12 of 12 starts converged (the shell has 10 high-spin fillings), and the lowest 10 are listed
start                  above lowest (eV an ion)  gap (eV)  moments (μB)
↑ z2 x2-y2 xy, ↓ none  0.0000                    0.00      F |m| 0.01 to 0.32 Mn |m| 2.59 to 3.26 Co |m| 3.00 to 3.20
↑ yz x2-y2 xy, ↓ none  0.0061                    0.00      F |m| 0.02 to 0.32 Mn |m| 2.59 to 3.27 Co |m| 3.00 to 3.17
↑ z2 xz x2-y2, ↓ none  0.0062                    0.00      F |m| 0.02 to 0.32 Mn |m| 2.59 to 3.27 Co |m| 3.00 to 3.17
↑ xz yz xy, ↓ none     0.0063                    0.00      F |m| 0.02 to 0.32 Mn |m| 2.59 to 3.27 Co |m| 3.00 to 3.17
↑ z2 yz x2-y2, ↓ none  0.0064                    0.00      F |m| 0.02 to 0.32 Mn |m| 2.59 to 3.27 Co |m| 3.00 to 3.17
↑ xz x2-y2 xy, ↓ none  0.0065                    0.00      F |m| 0.02 to 0.32 Mn |m| 2.59 to 3.27 Co |m| 3.00 to 3.16
↑ xz yz x2-y2, ↓ none  0.0065                    0.00      F |m| 0.02 to 0.32 Mn |m| 2.59 to 3.27 Co |m| 3.00 to 3.16
↑ z2 xz xy, ↓ none     0.0065                    0.00      F |m| 0.02 to 0.32 Mn |m| 2.59 to 3.27 Co |m| 3.00 to 3.17
↑ z2 xz yz, ↓ none     0.0065                    0.00      F |m| 0.02 to 0.32 Mn |m| 2.59 to 3.27 Co |m| 3.00 to 3.17
↑ z2 yz xy, ↓ none     0.0066                    0.00      F |m| 0.02 to 0.32 Mn |m| 2.59 to 3.27 Co |m| 3.00 to 3.17

Occupation-matrix control in r²SCAN+U, polymorph F3, Co with 7 electrons: 12 of 12 starts converged (the shell has 10 high-spin fillings), and the lowest 10 are listed
start                            above lowest (eV an ion)  gap (eV)  moments (μB)
↑ z2 xz yz x2-y2 xy, ↓ z2 xz     0.0000                    0.00      F |m| 0.01 to 0.32 Mn |m| 2.59 to 3.26 Co |m| 3.00 to 3.20
↑ z2 xz yz x2-y2 xy, ↓ yz x2-y2  0.0031                    0.00      F |m| 0.01 to 0.32 Mn |m| 2.59 to 3.26 Co |m| 3.00 to 3.21
↑ z2 xz yz x2-y2 xy, ↓ z2 yz     0.0031                    0.00      F |m| 0.01 to 0.32 Mn |m| 2.59 to 3.26 Co |m| 3.00 to 3.21
↑ z2 xz yz x2-y2 xy, ↓ x2-y2 xy  0.0044                    0.00      F |m| 0.02 to 0.32 Mn |m| 2.59 to 3.27 Co |m| 3.00 to 3.17
↑ z2 xz yz x2-y2 xy, ↓ z2 xy     0.0044                    0.00      F |m| 0.02 to 0.32 Mn |m| 2.59 to 3.27 Co |m| 3.00 to 3.17
↑ z2 xz yz x2-y2 xy, ↓ xz xy     0.3024                    0.10      F |m| 0.01 to 0.33 Mn |m| 2.59 to 3.24 Co |m| 2.20 to 2.99
↑ z2 xz yz x2-y2 xy, ↓ xz x2-y2  0.3270                    0.00      F |m| 0.01 to 0.23 Mn |m| 2.60 to 3.24 Co |m| 2.02 to 3.18
↑ z2 xz yz x2-y2 xy, ↓ yz xy     0.3664                    0.09      F |m| 0.02 to 0.33 Mn |m| 2.59 to 3.24 Co |m| 2.23 to 2.99
↑ z2 xz yz x2-y2 xy, ↓ xz yz     0.5574                    0.09      F |m| 0.01 to 0.28 Mn |m| 2.60 to 3.24 Co |m| 2.18 to 3.00
↑ xz yz x2-y2 xy, ↓ xz yz xy     0.7387                    0.00      F |m| 0.01 to 0.20 Mn |m| 2.61 to 3.25 Co |m| 0.13 to 2.05

U-ramping in r²SCAN+U, polymorph F3
share of U  E (eV)        gap (eV)
0           -55978.27104  0.0
0.1         -55976.1813   0.0
0.2         -55974.13674  0.0
0.4         -55970.18136  0.0
0.6         -55966.39695  0.0
0.8         -55962.78568  0.0
1           -55959.32818  0.0

The routes to the ground state at that U, polymorph F3. Each is named for its start, which the run is free to leave. The fillings tried have the nominal charge's count of electrons, or one within an electron of it. Where none of them beat the state that the search began with, an element's lowest filling is that state's
route                          E (eV)        gap (eV)  moments (μB)
lowest of all                  -55959.32831  0.0       F |m| 0.01 to 0.32 Mn +3.26,+2.59,+3.26,+2.67,+3.18 Co +3.00,+3.20,+3.06
each element's lowest filling  -55959.32831  0.0       F |m| 0.01 to 0.32 Mn +3.26,+2.59,+3.26,+2.67,+3.18 Co +3.00,+3.20,+3.06
Our code's search              -55958.6263   0.094     F |m| 0.00 to 0.33 Mn +3.24,+2.59,+3.23,+2.67,+3.17 Co +2.99,+2.21,+2.22
U-ramping                      -55959.32818  0.0       F |m| 0.01 to 0.32 Mn +3.26,+2.59,+3.26,+2.67,+3.18 Co +3.00,+3.20,+3.05

Unlike fillings after relaxation of the cell and atoms in r²SCAN+U+D4, polymorph F3. The spin orders are calculated on filling 1
state                      atoms  volume (Å³ an atom)  space group  E (eV)        gap (eV)  moments (μB)
filling 1 (stopped short)  34     12.427               P1           -55960.96665  0.0       F |m| 0.01 to 0.31 Mn +3.31,+2.55,+3.20,+2.67,+3.18 Co +3.01,+3.18,+3.07
filling 2 (stopped short)  34     12.427               P1           -55960.95635  0.0       F |m| 0.01 to 0.32 Mn +3.30,+2.55,+3.19,+2.67,+3.18 Co +3.01,+3.19,+3.06
filling 3                  34     12.306               P1           -55960.25932  1.27      F |m| 0.00 to 0.23 Mn +3.37,+2.65,+3.37,+2.66,+3.25 Co +1.99,+0.02,+0.02

The same in HSE06+D4, polymorph F3
state      E (eV)        gap (eV)  moments (μB)
filling 1  -55884.63853  0.0       F |m| 0.01 to 0.36 Mn +3.21,+2.41,+3.10,+2.49,+3.10 Co +3.00,+3.10,+3.12
filling 3  -55883.26151  2.323     Mn +3.29,+2.47,+3.29,+2.49,+3.15 Co +1.79,+0.01,+0.01

The primitive cell to which the supercells and wavevectors below refer, and its spins, polymorph F3
a =   4.9347  -0.0013  -0.0270  (Å; length 4.935)
b =   0.0044   5.2773  -0.0052  (Å; length 5.277)
c =   0.0152   2.5708  16.2220  (Å; length 16.424)
element  fractional position   moment (μB)
Mn       0.3363 0.6441 0.7574  +3.31
Mn       0.3244 0.6902 0.5389  +2.55
Mn       0.8434 0.1472 0.7579  +3.20
Mn       0.3386 0.4998 0.2035  +2.67
Mn       0.8435 0.0038 0.2032  +3.18
Co       0.8363 0.1909 0.5349  +3.01
Co       0.8405 0.1032 0.9801  +3.18
Co       0.3475 0.6033 0.9799  +3.07

Collinear spin orders in r²SCAN+U, polymorph F3: the lowest 14 of 35, each against parallel spins in its own supercell (rows of the matrix on the primitive cell)
supercell    spins             above parallel (meV a primitive cell)  gap (eV)
100/010/001  uuuuuudu          -86.149                                0.00
100/010/001  uuudduud          -79.940                                0.00
100/010/001  uuuuuuud          -74.746                                0.00
100/010/001  uuuuuddu          -51.491                                0.00
100/010/001  uuudddud          -47.540                                0.00
100/010/001  uduuuuud          -41.461                                0.00
100/010/001  uduuuduu          7.072                                  0.00
100/010/001  ududdddd          18.686                                 0.10
101/011/002  uuuddduuduuddudd  23.071                                 0.00
100/010/001  uduuddud          29.337                                 0.00
100/010/001  ududduuu          35.850                                 0.00
100/010/001  uuuuuddd          47.321                                 0.08
100/010/001  ududuudu          49.992                                 0.00
100/010/001  uuddduud          62.396                                 0.00

The order that is called the lowest from here on, polymorph F3
uuuuuudu in 100/010/001

Heisenberg fit, E = −Σ J s·s′ over pairs of unit spins within 7.0 Å, polymorph F3: 35 orders, rms energy 150.593 meV, rms miss of an order that is left out 26.602 meV
pair   distance (Å)  pairs a cell  J (meV)         error (meV)
Co–Co  3.59–3.64     4             -12.141         1.126
Co–Co  4.93–4.93     3             -1.589          2.329
Co–Co  5.28–5.28     3             1.009           1.678
Co–Mn  3.57–3.66     9             3.107           1.017
Co–Mn  4.94–5.12     12            0.471           0.909
Co–Mn  5.14–5.30     8             0.491           1.189
Co–Mn  5.69–5.69     1             not determined
Co–Mn  5.95–6.15     13            -0.706          0.643
Co–Mn  6.16–6.17     2             not determined
Co–Mn  6.36–6.44     5             not determined
Co–Mn  6.67–6.69     3             not determined
Mn–Mn  3.56–3.65     9             15.401          0.651
Mn–Mn  4.86–4.94     7             0.818           1.492
Mn–Mn  5.21–5.29     7             0.976           0.996
Mn–Mn  5.75–5.75     1             not determined
Mn–Mn  5.98–6.12     5             not determined
Mn–Mn  6.42–6.62     2             not determined




Classical Monte Carlo on the fitted couplings, without anisotropy, polymorph F3. Those that aren't determined keep the damped fit's own values. The order parameter m is the root of the spins' share in their strongest wavevector, and the other columns are the largest cell's. χ is from the net moment's mean square with nothing subtracted, so in a cell with a net moment it grows with the cell
T (K)  m, 576 spins  m, 1024 spins  m, 4608 spins  C (k_B a spin)  χ (μB/T a spin)  net moment / saturation  wavevector
37.3   0.842         0.859          0.851          1.19            0.143            0.021                    0 0 0.5
49.5   0.806         0.810          0.798          1.13            0.155            0.025                    0 0 0.5
61.2   0.762         0.763          0.745          1.21            0.165            0.030                    0 0 0.5
77     0.698         0.704          0.672          1.42            0.154            0.033                    0 0 0.5
100    0.584         0.579          0.559          1.50            0.134            0.034                    0 0 0.5
133    0.428         0.411          0.305          1.27            0.146            0.042                    0 0 0.25
165    0.304         0.246          0.157          0.94            0.121            0.042                    0 0 0.25
219    0.231         0.188          0.102          0.45            0.0294           0.024                    0 0 0.25
290    0.215         0.168          0.087          0.25            0.0171           0.021                    0.083 0 0.25

Peaks in that Monte Carlo, polymorph F3
spins  peak of m's variance (K)  maximum of smoothed C (K)  its height (k_B a spin)
576    90.74                     116                        1.30
1024   111.14                    133                        1.32
4608   116.73                    100                        1.33
peak of m's variance for 8 sets of couplings drawn from the fit's errors, each cooled through half as many temperatures, 576 spins (K): 122.15, 77.77, 105.82, 138.8, 130.82, 127.84, 64.47, 116.55
their standard deviation (K): 26.45
m at the lowest temperature (2 K), from the smallest cell to the largest: 0.992, 0.993, 0.992
the largest cell's strongest wavevector at the 46 temperatures below the peak: 0 0 0.5 at 46
its highest m there: 0.992

The lowest order after its own relaxation in r²SCAN+U+D4, polymorph F3
state         atoms  volume (Å³ an atom)  space group  E (eV)        gap (eV)  moments (μB)
lowest order  34     12.789               P1           -55962.13616  2.077     F |m| 0.00 to 0.31 Mn +3.37,+2.66,+3.37,+2.67,+3.24 Co +3.01,-3.20,+3.20


Our DFT code, the lowest of the runs with spin–orbit coupling, polymorph F3. Fully relativistic potentials give this energy a zero of its own.
  R²SCAN+U gives a shell that isn't half full too little orbital moment, in an f shell by several times, so its orbital and total
  moments here are unreliable
Magnetization: |M| = 21.9892 μB,  M = (+16.6125, -8.3846, -11.7154) μB
E sigma→0 (E₀):  -55949.587774 eV
--- Hubbard shell moments (per corrected site; Tr N in electrons; μ in μ_B) ---
  shell 0 (Mn): Tr N=4.7503  μ_S=(+2.9641, -1.4956, -2.0907)  μ_L=(-0.0119, -0.0024, +0.0084)  μ=(+2.9523, -1.4980, -2.0823)
  shell 1 (Mn): Tr N=4.6558  μ_S=(+2.3574, -1.1900, -1.6622)  μ_L=(-0.0115, +0.0060, +0.0101)  μ=(+2.3458, -1.1840, -1.6521)
  shell 2 (Mn): Tr N=4.7487  μ_S=(+2.9606, -1.4945, -2.0876)  μ_L=(-0.0202, +0.0131, +0.0093)  μ=(+2.9404, -1.4814, -2.0783)
  shell 3 (Mn): Tr N=4.6616  μ_S=(+2.3670, -1.1951, -1.6698)  μ_L=(-0.0132, +0.0055, +0.0119)  μ=(+2.3538, -1.1896, -1.6579)
  shell 4 (Mn): Tr N=4.7893  μ_S=(+2.9698, -1.4987, -2.0940)  μ_L=(-0.0165, +0.0081, +0.0054)  μ=(+2.9533, -1.4906, -2.0886)
  (the other shells' lines are left out)

